# The study of a defect in HSE06 for S2: La2Cr5O18

Its self-consistent runs, the preliminary ones and those for corrections included. Energies and band edges depend on the cutoff and k-points, and different programs and functionals share no zero. A gap that is reported also takes in k-points off these meshes
| Program | Functional | Cutoff (eV) | Cell | Å³/atom | k-points | Energy (eV) | Band edges on its mesh (eV) | Pressure (GPa) | Largest force (eV/Å) |
| --- | --- | --- | --- | --- | --- | --- | --- | --- | --- |
| Our DFT code | r2scan+rvv10 | 500 | La2Cr5O18 | 15.098 | 12 | −39672.66312 | 3.1479 5.6714 | 0.123 | 0.0867 |
| Our DFT code | r2scan+rvv10 | 500 | La2Cr5O18 | 15.100 | 12 | −39672.66451 | 3.1485 5.6799 | −0.003 | 0.0024 |
| Our DFT code | r2scan+rvv10 | 500 | La2Cr5O18 | 15.100 | 33 | −39672.66445 | 3.1485 5.6799 | −0.003 | 0.0024 |
| Our DFT code | r2scan (the frozen core as stored) | 500 | La2Cr5O18 | 15.100 | 12 | −39686.65113 | 3.1589 5.6911 | 0.842 | 0.0585 |
| Our DFT code | r2scan (the frozen core as stored) | 500 | La2Cr5O18 | 15.100 | 33 | −39686.65107 | 3.1589 5.6911 | 0.842 | 0.0585 |
| Our DFT code | r2scan (the frozen core as stored) | 500 | La2Cr5O18 | 15.100 | 33 | −39686.65107 | 3.1589 5.6911 |  |  |
| Our DFT code | hse06 (the frozen core as stored) | 500 | La2Cr5O18 | 15.100 | 12 | −39604.06336 | 2.4876 6.1148 |  |  |
| Our DFT code | r2scan (the frozen core as stored) | 500 | La2Cr5O18 | 15.100 | 24 | −39686.65107 | 3.1585 5.7008 | 0.842 | 0.0585 |
| VASP | r2scan | 420 | La2Cr5O18 | 15.100 | 24 | −299.26527 |  | −1.486 | 0.2487 |
| VASP | r2scan+rvv10 | 420 | La2Cr5O18 | 15.100 | 24 | −293.09963 |  | −2.302 | 0.3041 |
| Our DFT code | r2scan | 500 | La2Cr5O18 | 15.100 | 12 | −39686.63739 | 3.1601 5.6932 | 0.868 | 0.0520 |
| Our DFT code | r2scan | 500 | La2Cr5O18 | 15.100 | 33 | −39686.63734 | 3.1601 5.6932 | 0.868 | 0.0520 |
| Our DFT code | r2scan | 500 | La2Cr5O18 | 15.100 | 12 | −39686.63739 | 3.1601 5.6932 |  |  |
| Our DFT code | r2scan | 500 | La2Cr5O18 | 15.100 | 14 | −39686.63725 | 3.1597 5.7292 |  |  |
| VASP | r2scan+rvv10 | 420 | La2Cr5O18 | 15.100 | 24 | −293.09963 |  | −2.303 | 0.3041 |

Its other runs
| Program | Run | Functional | Cutoff or basis | Atoms | k-mesh | Charge | Energy (eV) | Levels round the gap (eV) |
| --- | --- | --- | --- | --- | --- | --- | --- | --- |
| VASP | supercell | pbesol | 300 eV | 75 | one point |  | −614.82317 | 1.145 1.155 3.274 3.372 |
| VASP | supercell | pbesol | 300 eV | 75 | one point | -1 | −606.44811 | 1.032 1.086 3.120 3.211 |
| VASP | supercell | pbesol | 300 eV | 75 | one point | +1 | −608.41600 | 0.893 0.912 0.929 3.073 |
| VASP | supercell | pbesol | 300 eV | 75 | one point | +1 | −608.41653 | 0.897 0.915 0.931 3.072 |
| VASP | supercell | pbesol | 300 eV | 75 | one point | +1 | −608.75324 | 1.105 1.136 2.163 2.574 |
| VASP | supercell | pbesol | 300 eV | 75 | one point | +1 | −608.57574 | 0.907 0.936 3.068 3.173; 0.974 0.989 1.047 1.247 |
| VASP | supercell | pbesol | 300 eV | 75 | one point | +1 | −606.53315 | 0.895 3.059 3.169 3.196; 0.932 0.989 1.021 1.222 |
| VASP | supercell | pbesol | 300 eV | 75 | one point | +3 | −611.50521 | 0.893 0.929 0.954 2.475 |
| VASP | supercell | pbesol | 300 eV | 75 | one point | +3 | −611.50924 | 0.889 0.918 0.955 2.487 |
| VASP | supercell | pbesol | 300 eV | 75 | one point | +3 | −610.75396 | 0.904 0.928 0.938 2.221 |
| VASP | supercell | pbesol | 300 eV | 75 | one point |  | −607.50291 | 0.919 0.921 3.103 3.197; 0.968 1.020 1.040 3.104 |
| VASP | supercell | pbesol | 300 eV | 75 | one point |  | −607.48913 | 0.918 0.927 3.105 3.203; 0.972 1.013 1.035 3.106 |
| VASP | supercell | pbesol | 300 eV | 75 | one point |  | −607.50018 | 0.908 0.913 3.102 3.196; 0.967 1.008 1.027 3.103 |
| VASP | supercell | pbesol | 300 eV | 75 | one point | +2 | −609.83843 | 0.947 0.954 2.206 2.612; 0.973 1.029 1.050 2.207 |
| VASP | supercell | pbesol | 300 eV | 75 | one point | +2 | −609.83948 | 0.974 0.985 2.209 2.604; 1.007 1.080 1.101 2.210 |
| VASP | supercell | pbesol | 300 eV | 75 | one point | +2 | −609.83477 | 0.942 0.954 2.204 2.615; 0.970 1.024 1.043 2.205 |
| VASP | supercell | r2scan+rvv10 | 420 eV | 75 | one point |  | −879.34014 | 0.554 0.578 3.094 3.186 |
| VASP | supercell | r2scan+rvv10 | 420 eV | 75 | one point | -1 | −851.48819 | 0.420 0.506 2.925 3.012 |
| VASP | supercell | r2scan+rvv10 | 420 eV | 75 | one point | +1 | −852.82043 | 0.513 0.564 1.929 2.293 |
| VASP | supercell | r2scan+rvv10 | 420 eV | 75 | one point | +3 | −853.61433 | 0.301 0.320 0.333 1.997 |
| VASP | supercell | r2scan+rvv10 | 420 eV | 75 | one point |  | −851.96363 | 0.310 0.325 2.925 3.034; 0.405 0.459 0.475 2.918 |
| VASP | supercell | r2scan+rvv10 | 420 eV | 75 | one point | +2 | −853.36385 | 0.348 0.368 1.972 2.343; 0.391 0.529 0.558 1.971 |
| VASP | supercell distorted for a carrier | pbesol | 300 eV | 75 | one point | -1 | −606.01227 | 1.667 1.928 3.056 3.163 |
| VASP | supercell distorted for a carrier | pbesol | 300 eV | 75 | one point | -1 | −606.04031 | 1.123 1.668 3.100 3.196 |
| VASP | supercell distorted for a carrier | pbesol | 300 eV | 75 | one point | -1 | −606.01033 | 1.652 1.927 3.054 3.163 |
| VASP | supercell distorted for a carrier | pbesol | 300 eV | 75 | one point | -1 | −605.99615 | 1.681 1.943 3.056 3.164 |
| VASP | supercell distorted for a carrier | pbesol | 300 eV | 75 | one point | -1 | −606.14894 | 1.096 1.553 3.103 3.200 |
| VASP | supercell distorted for a carrier | r2scan+rvv10 | 420 eV | 75 | one point | -1 | −850.95843 | 1.188 1.490 2.851 2.950 |
| VASP | supercell | pbesol | 300 eV | 75 | one point | -1 | −606.45262 | 1.039 1.094 3.121 3.214 |
| VASP | supercell | pbesol | 300 eV | 75 | one point |  | −614.81261 | 1.140 1.158 3.277 3.376 |
| VASP | supercell | hse06 | 420 eV | 75 | one point | +1 | −739.83217 | −0.169 −0.103 2.355 2.705 |
| VASP | supercell | hse06 | 420 eV | 75 | one point |  | −746.67270 | −0.122 −0.090 3.534 3.633 |
| VASP | supercell | hse06 | 420 eV | 75 | one point |  | −738.44835 | −0.119 −0.023 3.154 3.279; −0.107 −0.007 0.337 2.965 |
| VASP | supercell | hse06 | 420 eV | 75 | one point | -1 | −738.36656 | −0.273 −0.173 3.363 3.454 |
| VASP | supercell | hse06 | 420 eV | 75 | one point |  | −738.87546 | −0.229 −0.198 3.383 3.497; −0.226 −0.194 1.201 3.331 |
